# Self-consistent phonons for S1: BaTi4Ge8

Its self-consistent runs, the preliminary ones and those for corrections included. Energies and band edges depend on the cutoff and k-points, and different programs and functionals share no zero
| Program | Functional | Cutoff (eV) | Cell | Å³/atom | k-points | Energy (eV) | Pressure (GPa) | Largest force (eV/Å) |
| --- | --- | --- | --- | --- | --- | --- | --- | --- |
| Our DFT code | r2scan+rvv10 | 500 | Ba2Ti8Ge16 | 18.459 | 12 | −100793.59415 | −0.010 | 0.1294 |
| Our DFT code | r2scan+rvv10 | 500 | Ba2Ti8Ge16 | 18.458 | 27 | −100793.58243 | −0.006 | 0.0020 |
| Our DFT code | r2scan+rvv10 | 500 | Ba2Ti8Ge16 | 18.458 | 64 | −100793.58715 | −0.003 | 0.0285 |
| Our DFT code | r2scan+rvv10 | 500 | Ba2Ti8Ge16 | 18.458 | 36 | −100793.58910 | 0.017 | 0.0237 |
| Our DFT code | r2scan+rvv10 | 500 | Ba6Ti24Ge48 | 19.201 | 12 | −302370.42437 | −0.284 | 4.3868 |
| Our DFT code | r2scan+rvv10 | 500 | Ba6Ti24Ge48 | 19.201 | 12 | −302371.37268 | −1.235 | 4.0070 |
| Our DFT code | r2scan+rvv10 | 500 | Ba6Ti24Ge48 | 19.201 | 12 | −302371.41278 | −1.082 | 2.8925 |
| Our DFT code | r2scan+rvv10 | 500 | Ba6Ti24Ge48 | 19.201 | 12 | −302370.17017 | −0.461 | 3.8671 |
| Our DFT code | r2scan+rvv10 | 500 | Ba6Ti24Ge48 | 19.201 | 12 | −302370.89347 | −1.153 | 3.1963 |
| Our DFT code | r2scan+rvv10 | 500 | Ba6Ti24Ge48 | 19.201 | 12 | −302372.58348 | −1.472 | 2.5042 |
| Our DFT code | r2scan+rvv10 | 500 | Ba6Ti24Ge48 | 19.201 | 12 | −302371.54421 | −1.756 | 3.1988 |
| Our DFT code | r2scan+rvv10 | 500 | Ba6Ti24Ge48 | 19.201 | 12 | −302370.48584 | −0.310 | 4.3975 |
| Our DFT code | r2scan+rvv10 | 500 | Ba6Ti24Ge48 | 19.201 | 12 | −302370.69522 | −1.049 | 3.1815 |
| Our DFT code | r2scan+rvv10 | 500 | Ba6Ti24Ge48 | 19.201 | 12 | −302369.86862 | 0.113 | 3.6771 |
| Our DFT code | r2scan+rvv10 | 500 | Ba6Ti24Ge48 | 19.201 | 12 | −302369.78227 | −0.634 | 3.9052 |
| Our DFT code | r2scan+rvv10 | 500 | Ba6Ti24Ge48 | 19.201 | 12 | −302369.11739 | −0.134 | 4.1510 |
| Our DFT code | r2scan+rvv10 | 500 | Ba6Ti24Ge48 | 19.201 | 12 | −302369.60724 | −0.703 | 2.4092 |
| Our DFT code | r2scan+rvv10 | 500 | Ba6Ti24Ge48 | 19.201 | 12 | −302371.11776 | −0.641 | 3.4097 |
